# A search for the whole electrode reaction for S1: CsRbAgBrF2

Its self-consistent runs, the preliminary ones and those for corrections included. Energies and band edges depend on the cutoff and k-points, and different programs and functionals share no zero
| Program | Functional | Cutoff (eV) | Cell | Å³/atom | k-points | Energy (eV) | Pressure (GPa) | Largest force (eV/Å) |
| --- | --- | --- | --- | --- | --- | --- | --- | --- |
| VASP | r2scan+rvv10 (spin) | 500 | Ag1Br1 | 24.320 | 10 | −32.67743 |  | 0.0000 |
| VASP | r2scan+rvv10 | 600 | Ag1Br1 | 23.739 | 8 | −32.68647 | 0.017 | 0.0000 |
| VASP | r2scan+rvv10 | 600 | Ag1Br1 | 23.739 | 22 | −32.70513 | −0.200 | 0.0000 |
| VASP | r2scan+rvv10 (spin) | 500 | Cs1F1 | 27.188 | 10 | −34.88713 |  | 0.0000 |
| VASP | r2scan+rvv10 | 600 | Cs1F1 | 26.352 | 8 | −34.88631 | 0.009 | 0.0000 |
| VASP | r2scan+rvv10 | 600 | Cs1F1 | 26.352 | 20 | −34.88631 | 0.047 | 0.0000 |
| VASP | r2scan+rvv10 (spin) | 500 | Rb1F1 | 22.331 | 10 | −24.49801 |  | 0.0000 |
| VASP | r2scan+rvv10 | 600 | Rb1F1 | 21.888 | 8 | −24.49713 | 0.018 | 0.0000 |
| VASP | r2scan+rvv10 | 600 | Rb1F1 | 21.888 | 22 | −24.49719 | 0.025 | 0.0000 |
| VASP | r2scan+rvv10 (spin) | 500 | Ag2Br2 | 24.278 | 22 | −65.35922 |  | 0.0236 |
| VASP | r2scan+rvv10 | 600 | Ag2Br2 | 23.610 | 14 | −65.40734 | 0.035 | 0.0174 |
| VASP | r2scan+rvv10 | 600 | Ag2Br2 | 23.610 | 67 | −65.41058 | 0.064 | 0.0176 |
| VASP | r2scan+rvv10 (spin) | 500 | Cs5Rb1F6 | 26.405 | 10 | −198.88842 |  | 0.0123 |
| VASP | r2scan+rvv10 | 600 | Cs5Rb1F6 | 25.615 | 8 | −198.88470 | 0.022 | 0.0012 |
| VASP | r2scan+rvv10 | 600 | Cs5Rb1F6 | 25.615 | 24 | −198.88489 | 0.001 | 0.0012 |
| VASP | r2scan+rvv10 (spin) | 500 | Cs1Rb5F6 | 23.063 | 10 | −157.31186 |  | 0.0134 |
| VASP | r2scan+rvv10 | 600 | Cs1Rb5F6 | 22.605 | 7 | −157.31624 | 0.054 | 0.0156 |
| VASP | r2scan+rvv10 | 600 | Cs1Rb5F6 | 22.605 | 30 | −157.31654 | 0.062 | 0.0158 |
| VASP | r2scan+rvv10 (spin) | 500 | Li16Ag10 | 16.644 | 4 | −255.78472 |  | 0.0268 |
| VASP | r2scan+rvv10 | 600 | Li16Ag10 | 16.288 | 4 | −256.07207 | 0.005 | 0.0150 |
| VASP | r2scan+rvv10 (spin) | 500 | Li16Ag10 | 16.288 | 8 | −255.66946 |  | 0.0608 |
| VASP | r2scan+rvv10 | 500 | Li16Ag10 | 16.288 | 8 | −255.66945 |  | 0.0631 |
| VASP | r2scan+rvv10 | 600 | Li16Ag10 | 16.288 | 10 | −255.95654 | 0.003 | 0.0563 |
| VASP | r2scan+rvv10 (spin) | 500 | Cs1Br1 | 40.468 | 8 | −43.42845 |  | 0.0000 |
| VASP | r2scan+rvv10 | 600 | Cs1Br1 | 38.699 | 8 | −43.43567 | 0.040 | 0.0000 |
| VASP | r2scan+rvv10 | 600 | Cs1Br1 | 38.699 | 19 | −43.43590 | 0.050 | 0.0000 |
| VASP | r2scan+rvv10 (spin) | 500 | Li1F1 | 8.176 | 20 | −13.27824 |  | 0.0000 |
| VASP | r2scan+rvv10 | 600 | Li1F1 | 7.865 | 16 | −13.28396 | 0.098 | 0.0000 |
| VASP | r2scan+rvv10 | 600 | Li1F1 | 7.865 | 56 | −13.28395 | −0.220 | 0.0000 |
| VASP | r2scan+rvv10 (spin) | 500 | Rb1 | 88.043 | 8 | −15.83750 |  | 0.0000 |
| VASP | r2scan+rvv10 (spin) | 600 | Rb1 | 92.141 | 16 | −15.85631 | 0.005 | 0.0000 |
| VASP | r2scan+rvv10 | 500 | Rb1 | 92.141 | 29 | −15.85933 |  | 0.0000 |
| VASP | r2scan+rvv10 (spin) | 500 | Rb1 | 92.141 | 29 | −15.85934 |  | 0.0000 |
| VASP | r2scan+rvv10 (spin) | 500 | Rb1 | 92.141 | 29 | −15.85933 |  | 0.0000 |
| VASP | r2scan+rvv10 (spin) | 600 | Rb1 | 92.141 | 56 | −15.86807 | −0.004 | 0.0000 |
| VASP | r2scan+rvv10 (spin) | 500 | Ag2Li2 | 15.945 | 12 | −46.17970 |  | 0.0000 |
| VASP | r2scan+rvv10 | 600 | Ag2Li2 | 15.832 | 21 | −46.16756 | −0.049 | 0.0000 |
| VASP | r2scan+rvv10 (spin) | 500 | Ag2Li2 | 15.832 | 48 | −46.18373 |  | 0.0000 |
| VASP | r2scan+rvv10 | 500 | Ag2Li2 | 15.832 | 48 | −46.18373 |  | 0.0000 |
| VASP | r2scan+rvv10 | 600 | Ag2Li2 | 15.832 | 180 | −46.22220 | −0.619 | 0.0000 |
